# Phonons of Au2O3 in DFT: KRbTa3AuO9

Calculated with VASP (r²SCAN+rVV10) and phonopy.

## The displacements

| Run | Atom | Displacement (Å) | Energy above the undisplaced cell (meV) | Restoring force over displacement (eV/Å²) | Electronic steps |
| --- | --- | --- | --- | --- | --- |
| 1 | O 1 | −0.0093 −0.0113 0.0136 | 2.32 | 11.686 | 10 |
| 2 | O 1 | −0.0200 0.0000 −0.0000 | 3.79 | 18.905 | 9 |
| 3 | O 17 | −0.0200 0.0000 −0.0000 | 3.24 | 16.197 | 9 |
| 4 | O 17 | −0.0093 −0.0113 0.0136 | 3.79 | 18.948 | 9 |
| 5 | O 17 | −0.0093 0.0113 0.0136 | 3.01 | 15.351 | 9 |
| 6 | Au 49 | −0.0200 0.0000 −0.0000 | 6.36 | 31.777 | 10 |
| 7 | Au 49 | −0.0093 −0.0113 0.0136 | 6.10 | 30.478 | 9 |
| 8 | Au 49 | −0.0093 0.0113 0.0136 | 2.58 | 12.583 | 9 |
| 9 | O 1 | 0.0093 0.0113 −0.0136 | 2.42 | 11.920 | 9 |
| 10 | O 17 | 0.0200 0.0000 0.0000 | 3.30 | 16.426 | 9 |
| 11 | O 17 | 0.0093 0.0113 −0.0136 | 3.92 | 19.500 | 9 |
| 12 | O 17 | 0.0093 −0.0113 −0.0136 | 2.99 | 14.617 | 9 |
| 13 | Au 49 | 0.0200 0.0000 0.0000 | 6.48 | 32.312 | 9 |
| 14 | Au 49 | 0.0093 0.0113 −0.0136 | 6.04 | 30.208 | 9 |
| 15 | Au 49 | 0.0093 −0.0113 −0.0136 | 2.48 | 12.607 | 9 |
| 16 | O 1 | 0.0200 0.0000 0.0000 | 3.79 | 18.904 | 9 |

## The run that the report quotes

```
DAV:   3    -0.187132341224E+04   -0.87351E-02   -0.15128E-01 16072   0.191E+00    0.304E+00
DAV:   4    -0.187132194619E+04    0.14660E-02   -0.14801E-02 15280   0.803E-01    0.308E-01
DAV:   5    -0.187132108079E+04    0.86540E-03   -0.47495E-03 15168   0.303E-01    0.168E-01
DAV:   6    -0.187132110832E+04   -0.27527E-04   -0.12832E-03 16160   0.126E-01    0.850E-02
DAV:   7    -0.187132113906E+04   -0.30738E-04   -0.13548E-04 13592   0.419E-02    0.383E-02
DAV:   8    -0.187132116116E+04   -0.22106E-04   -0.25078E-05 10632   0.332E-02    0.190E-02
DAV:   9    -0.187132116234E+04   -0.11810E-05   -0.28376E-06  5888   0.118E-02
   1 F= -.18713212E+04 E0= -.18713212E+04  d E =-.993776E-16
```

```
  FREE ENERGIE OF THE ION-ELECTRON SYSTEM (eV)
  ---------------------------------------------------
  free  energy   TOTEN  =     -1871.32116234 eV

  energy  without entropy=    -1871.32116234  energy(sigma->0) =    -1871.32116234
 POSITION                                       TOTAL-FORCE (eV/Angst)
 -----------------------------------------------------------------------------------
    -10.53136     -0.00000      4.10728        -0.000187     -0.000253      0.002304
    -10.53136     -0.00000      7.95351        -0.002521     -0.000417      0.001529
    -10.53136      0.00000     11.79975        -0.003888      0.000108      0.002422
    -10.53136      0.00000      0.26104        -0.000537     -0.000498      0.003659
     -5.26568      0.00000      2.18416         0.000829     -0.000006      0.002091
     -5.26568     -0.00000      6.03040        -0.000093      0.000671      0.004054
    -15.79705      0.00000      9.87663         0.190829     -0.056563      0.137525
    -15.79705      0.00000     13.72287         0.000429     -0.000260      0.003604
     -7.89852      3.21227      8.91507        -0.001872     -0.000928      0.000475
    -13.16420     -3.21227      5.06884         0.000922      0.000176      0.003406
    -13.16420     -3.21227      8.91507        -0.001248      0.000894      0.003853
     -7.89852      3.21227      5.06884         0.001255      0.001588      0.002772
    -13.16421      3.21227      6.99195         0.000008     -0.000134      0.003536
    -13.16420      3.21227     10.83819        -0.003281     -0.000939      0.005571
     -7.89852     -3.21227      6.99195        -0.000345     -0.001190      0.001727
     -7.89852     -3.21227     10.83819         0.002072     -0.001110      0.002856
     -7.70454      5.36731      7.21974         0.004952     -0.004013      0.001913
     -2.43885     -1.05722      3.37351        -0.001703     -0.000642      0.002307
    -12.97022     -1.05722      7.21974        -0.008108      0.003115      0.001045
    -12.97022     -1.05722     11.06598        -0.002310      0.000017      0.001203
    -18.23590     -1.05722     12.98910        -0.000567      0.000843      0.002256
     -7.70454     -1.05722      1.45039        -0.001113      0.000162      0.001995
     -7.70454     -1.05722      5.29663        -0.000413     -0.000754      0.001733
     -7.70454     -1.05722      9.14286         0.125626      0.087458     -0.023270
     -8.09251      1.05722      7.21974         0.096290     -0.019378      0.060069
     -8.09251      1.05722     11.06598         0.002799     -0.002993     -0.004422
    -13.35819     -5.36731      7.21974         0.001064     -0.000467      0.001817
     -8.09251      1.05722      3.37351         0.000759     -0.000487      0.001986
    -13.35819      1.05722      5.29662        -0.000381      0.000601      0.001535
    -13.35819      1.05722      9.14286        -0.000797      0.003011      0.003142
    -13.35819      1.05722     12.98910         0.001118     -0.000998      0.001201
     -2.82683      1.05722      1.45039         0.001321     -0.000844      0.001817
    -10.33738      4.26949      8.18130        -0.005234      0.002870      0.003544
     -5.07169     -2.15505      4.33507        -0.001131     -0.000130      0.002087
    -15.60306     -2.15505      8.18130        -0.003172     -0.001969      0.002567
    -15.60306     -2.15505     12.02754        -0.000592      0.001596      0.001133
     -5.07169      4.26949      6.25819         0.000431     -0.000777      0.001777
    -15.60306      4.26949     10.10442        -0.001918     -0.002835     -0.000024
    -10.33738     -2.15505      6.25818        -0.004053     -0.002593      0.000897
    -10.33738     -2.15505     10.10442        -0.000264     -0.001703      0.001412
    -15.99103      2.15505      8.18130         0.128385      0.061540     -0.006180
    -15.99103      2.15505     12.02754         0.000659     -0.000207      0.000352
    -10.72535     -4.26949      8.18130        -0.000030      0.000611      0.001026
     -5.45967      2.15505      4.33507         0.001731      0.001520      0.001985
    -10.72535      2.15505      6.25818        -0.000057     -0.000475      0.002116
    -10.72535      2.15505     10.10442         0.000834      0.000676      0.002577
     -5.45967     -4.26949      6.25818         0.000982     -0.000859      0.002382
    -15.99103     -4.26949     10.10442         0.007395     -0.003177      0.003605
     -6.64537      0.58620      8.63889        -0.647827     -0.060699     -0.172452
    -17.19673      0.58620     12.48512        -0.008313     -0.000849     -0.002400
     -6.66537      0.58620      0.94641        -0.002169     -0.001287     -0.003791
     -6.66537      0.58620      4.79265        -0.007272     -0.000229     -0.000930
    -11.93105      0.58620      6.71577         0.002115      0.000910     -0.003859
    -11.93105      0.58620     10.56201         0.002204     -0.000986     -0.000510
    -11.93105      0.58620     14.40824        -0.000173      0.000248     -0.003441
    -11.93105      0.58620      2.86953        -0.000789      0.000821     -0.003787
     -3.86600     -0.58620      0.94641         0.000120      0.000647     -0.000904
     -3.86600     -0.58620      4.79265         0.003462     -0.000035     -0.005152
    -14.39736     -0.58620      8.63889         0.069471     -0.027135     -0.006114
    -14.39736     -0.58620     12.48512         0.004147     -0.000704     -0.000555
    -19.66304     -0.58620     14.40824         0.003191      0.001931     -0.004880
     -9.13168     -0.58620      2.86953         0.003284      0.003385     -0.002500
     -9.13168     -0.58620      6.71577         0.025072      0.018615      0.016809
     -9.13168     -0.58620     10.56201         0.025336      0.013081     -0.015137
     -6.49884      3.79847      7.67733        -0.025964      0.005107     -0.003162
    -11.76452     -2.62607      3.83109        -0.000742     -0.000369     -0.002691
    -11.76452     -2.62607      7.67733         0.004497     -0.002975     -0.002511
    -11.76452     -2.62607     11.52357         0.001259     -0.001813     -0.004204
    -11.76452      3.79847      5.75421         0.001101     -0.001276     -0.002994
    -11.76452      3.79847      9.60045         0.004078     -0.000486     -0.005361
     -6.49884     -2.62607      5.75421        -0.000207      0.000315     -0.004345
    -17.03020     -2.62607      9.60045        -0.026192     -0.005904     -0.000080
     -9.29821      2.62607      7.67733         0.025299     -0.020783      0.001280
     -9.29821      2.62607     11.52357        -0.000289     -0.001027     -0.005050
    -14.56389     -3.79847      7.67733        -0.001784     -0.001502     -0.003192
     -9.29821      2.62607      3.83109        -0.000798     -0.001324     -0.004453
     -4.03253      2.62607      5.75421        -0.000102      0.002414     -0.007489
    -14.56389      2.62607      9.60045         0.025878      0.015736     -0.000192
     -9.29821     -3.79847      5.75421        -0.001196      0.004120     -0.001259
     -9.29821     -3.79847      9.60045        -0.001570      0.002196     -0.003663
 -----------------------------------------------------------------------------------
    total drift:                               -0.000136      0.000581     -0.002028
```

## Frequencies at the wave vectors that the supercell holds, in THz

(−0.250, 0.125, −0.375): 1.85 1.85 2.31 2.31 3.36 3.36 4.10 4.10 5.01 5.01 5.74 5.74 8.55 8.55 11.12 11.12 11.79 11.79 16.47 16.47 16.91 16.91 17.11 17.11 18.25 18.25 18.30 18.30 19.02 19.02

(0.000, −0.500, 0.500): 1.89 1.89 3.02 3.02 3.55 3.55 3.56 3.56 4.62 4.62 5.23 5.23 8.70 8.70 11.68 11.68 11.73 11.73 16.42 16.42 16.85 16.85 17.12 17.12 18.29 18.29 18.49 18.49 18.71 18.71

(0.500, −0.250, −0.250): 2.20 2.29 2.84 3.16 3.30 3.33 3.79 4.50 4.78 4.84 4.89 5.78 8.44 8.90 10.70 11.47 11.97 11.98 16.29 16.34 16.65 16.94 17.38 17.64 18.11 18.26 18.39 18.51 18.59 18.62

(0.250, 0.375, −0.125): 2.21 2.21 2.55 2.55 3.39 3.39 3.87 3.87 4.55 4.55 5.75 5.75 8.56 8.56 10.91 10.91 12.24 12.24 16.28 16.28 17.04 17.04 17.30 17.30 18.17 18.17 18.54 18.54 18.66 18.66

Further known sources of error: the phonons' missing dipole–dipole term.
